# A shear to the peak of the stress for S1: HgXe2F6

Its self-consistent runs, the preliminary ones and those for corrections included. Energies and band edges depend on the cutoff and k-points, and different programs and functionals share no zero. A gap that is reported also takes in k-points off these meshes
| Program | Functional | Cutoff (eV) | Cell | Å³/atom | k-points | Energy (eV) | Band edges on its mesh (eV) | Pressure (GPa) | Largest force (eV/Å) |
| --- | --- | --- | --- | --- | --- | --- | --- | --- | --- |
| Our DFT code | r2scan+rvv10 | 500 | Hg6Xe12F36 | 18.033 | 12 | −176971.44848 | 3.2210 4.9216 | −0.000 | 0.0007 |
| Our DFT code | r2scan+rvv10 | 500 | Hg6Xe12F36 | 18.033 | 27 | −176971.44842 | 3.2298 4.9216 | −0.000 | 0.0007 |
| Our DFT code | r2scan+rvv10 | 500 | Hg6Xe12F36 | 18.033 | 21 | −176971.44127 | 3.2216 4.9205 | 0.003 | 0.0006 |
| Our DFT code | r2scan+rvv10 | 500 | Hg6Xe12F36 | 18.213 | 21 | −176971.43518 | 3.1337 4.9348 | −0.151 | 0.0009 |
| Our DFT code | r2scan+rvv10 | 500 | Hg6Xe12F36 | 18.213 | 21 | −176971.43201 | 3.1142 4.8598 | −0.185 | 0.0007 |
| Our DFT code | r2scan+rvv10 | 500 | Hg6Xe12F36 | 18.213 | 21 | −176971.42385 | 3.1191 4.8578 | −0.274 | 0.0005 |
| Our DFT code | r2scan+rvv10 | 500 | Hg6Xe12F36 | 18.033 | 21 | −176971.43652 | 3.2216 4.9210 | 0.006 | 0.0007 |
| Our DFT code | r2scan+rvv10 | 500 | Hg6Xe12F36 | 18.033 | 21 | −176971.43738 | 3.2232 4.9206 | 0.006 | 0.0003 |
| Our DFT code | r2scan+rvv10 | 500 | Hg6Xe12F36 | 18.034 | 21 | −176971.44126 | 3.2208 4.9185 | 0.003 | 0.0022 |
| Our DFT code | r2scan+rvv10 | 500 | Hg6Xe12F36 | 18.042 | 21 | −176971.44097 | 3.2133 4.9045 | −0.025 | 0.0012 |
| Our DFT code | r2scan+rvv10 | 500 | Hg6Xe12F36 | 18.035 | 21 | −176971.44125 | 3.2201 4.9178 | −0.002 | 0.0004 |
| Our DFT code | r2scan+rvv10 | 500 | Hg6Xe12F36 | 18.035 | 21 | −176971.44127 | 3.2206 4.9192 | −0.001 | 0.0013 |
| Our DFT code | r2scan+rvv10 | 500 | Hg6Xe12F36 | 18.041 | 21 | −176971.33537 | 3.2254 4.8974 | 0.042 | 0.0003 |
| Our DFT code | r2scan+rvv10 | 500 | Hg6Xe12F36 | 18.059 | 21 | −176971.33558 | 3.2104 4.8698 | −0.009 | 0.0016 |
| Our DFT code | r2scan+rvv10 | 500 | Hg6Xe12F36 | 18.052 | 21 | −176971.33555 | 3.2123 4.8693 | −0.001 | 0.0010 |
| Our DFT code | r2scan+rvv10 | 500 | Hg6Xe12F36 | 18.049 | 21 | −176971.33550 | 3.2137 4.8677 | 0.003 | 0.0006 |
| Our DFT code | r2scan+rvv10 | 500 | Hg6Xe12F36 | 18.067 | 21 | −176971.01512 | 3.2010 4.7034 | 0.027 | 0.0008 |
| Our DFT code | r2scan+rvv10 | 500 | Hg6Xe12F36 | 18.003 | 21 | −176971.03666 | 3.1758 4.6423 | −0.119 | 0.0012 |
| Our DFT code | r2scan+rvv10 | 500 | Hg6Xe12F36 | 17.785 | 21 | −176970.98854 | 3.2403 4.6723 | 0.117 | 0.0003 |
| Our DFT code | r2scan+rvv10 | 500 | Hg6Xe12F36 | 17.955 | 21 | −176971.03698 | 3.1796 4.6366 | −0.081 | 0.0023 |
| Our DFT code | r2scan+rvv10 | 500 | Hg6Xe12F36 | 17.945 | 21 | −176971.03689 | 3.1803 4.6359 | −0.066 | 0.0006 |
| Our DFT code | r2scan+rvv10 | 500 | Hg6Xe12F36 | 17.913 | 21 | −176971.03629 | 3.1922 4.6458 | −0.014 | 0.0004 |
| Our DFT code | r2scan+rvv10 | 500 | Hg6Xe12F36 | 17.908 | 21 | −176971.03640 | 3.1952 4.6485 | −0.006 | 0.0014 |
| Our DFT code | r2scan+rvv10 | 500 | Hg6Xe12F36 | 17.747 | 21 | −176970.54922 | 3.2470 4.7384 | 0.548 | 0.0006 |
| Our DFT code | r2scan+rvv10 | 500 | Hg6Xe12F36 | 18.153 | 21 | −176970.61320 | 2.9740 4.5790 | −0.045 | 0.0007 |
| Our DFT code | r2scan+rvv10 | 500 | Hg6Xe12F36 | 18.134 | 21 | −176970.61651 | 2.9879 4.5947 | −0.006 | 0.0007 |
| Our DFT code | r2scan+rvv10 | 500 | Hg6Xe12F36 | 18.351 | 21 | −176970.89685 | 3.4726 5.1857 | −0.099 | 0.0004 |
| Our DFT code | r2scan+rvv10 | 500 | Hg6Xe12F36 | 18.201 | 21 | −176970.89428 | 3.5745 5.3117 | 0.103 | 0.0010 |
| Our DFT code | r2scan+rvv10 | 500 | Hg6Xe12F36 | 18.274 | 21 | −176970.90551 | 3.5208 5.2720 | 0.021 | 0.0010 |
| Our DFT code | r2scan+rvv10 | 500 | Hg6Xe12F36 | 18.287 | 21 | −176970.90546 | 3.5097 5.2690 | 0.010 | 0.0008 |
| Our DFT code | r2scan+rvv10 | 500 | Hg6Xe12F36 | 18.300 | 21 | −176970.90557 | 3.4998 5.2651 | −0.002 | 0.0007 |
| Our DFT code | r2scan+rvv10 | 500 | Hg6Xe12F36 | 18.022 | 21 | −176970.84031 | 3.0956 4.6293 | −0.017 | 0.0009 |
| Our DFT code | r2scan+rvv10 | 500 | Hg6Xe12F36 | 18.011 | 21 | −176970.84095 | 3.1041 4.6347 | 0.001 | 0.0015 |
| Our DFT code | r2scan+rvv10 | 500 | Hg6Xe12F36 | 18.243 | 21 | −176970.37607 | 2.8686 4.5328 | 0.019 | 0.0013 |
| Our DFT code | r2scan+rvv10 | 500 | Hg6Xe12F36 | 18.244 | 21 | −176970.99502 | 3.5016 5.1982 | −0.100 | 0.0003 |
| Our DFT code | r2scan+rvv10 | 500 | Hg6Xe12F36 | 18.171 | 21 | −176970.99282 | 3.5464 5.3254 | 0.041 | 0.0009 |
| Our DFT code | r2scan+rvv10 | 500 | Hg6Xe12F36 | 18.196 | 21 | −176971.02125 | 3.5249 5.2959 | 0.015 | 0.0005 |
| Our DFT code | r2scan+rvv10 | 500 | Hg6Xe12F36 | 18.206 | 21 | −176971.02081 | 3.5156 5.2956 | 0.008 | 0.0007 |
| Our DFT code | r2scan+rvv10 | 500 | Hg6Xe12F36 | 18.213 | 21 | −176971.02085 | 3.5096 5.2940 | 0.002 | 0.0002 |
| Our DFT code | r2scan+rvv10 | 500 | Hg6Xe12F36 | 18.072 | 21 | −176970.73161 | 3.0473 4.6166 | −0.006 | 0.0004 |
| Our DFT code | r2scan+rvv10 | 500 | Hg6Xe12F36 | 18.194 | 21 | −176970.49719 | 2.9224 4.5642 | −0.003 | 0.0004 |
